# A shear to the peak of the stress for S6: CoSn4S2N2O12

Its self-consistent runs, the preliminary ones and those for corrections included. Energies and band edges depend on the cutoff and k-points, and different programs and functionals share no zero. A gap that is reported also takes in k-points off these meshes
| Program | Functional | Cutoff (eV) | Cell | Å³/atom | k-points | Energy (eV) | Band edges on its mesh (eV) | Pressure (GPa) | Largest force (eV/Å) |
| --- | --- | --- | --- | --- | --- | --- | --- | --- | --- |
| Our DFT code | r2scan+rvv10 (spin) | 500 | Co2Sn8N4S4O24 | 14.040 | 10 | −77348.24710 | 6.5031 7.0710 | −0.245 | 0.4886 |
| Our DFT code | r2scan+rvv10 (spin) | 500 | Co2Sn8N4S4O24 | 13.994 | 20 | −77348.26082 | 6.5779 7.1192 | 0.001 | 0.0031 |
| Our DFT code | r2scan+rvv10 (spin) | 500 | Co2Sn8N4S4O24 | 13.994 | 52 | −77348.26081 | 6.5779 7.1192 | 0.001 | 0.0030 |
| Our DFT code | r2scan+rvv10 (spin) | 500 | Co2Sn8N4S4O24 | 13.994 | 38 | −77348.26080 | 6.5779 7.1192 | 0.001 | 0.0031 |
| Our DFT code | r2scan+rvv10 (spin) | 500 | Co2Sn8N4S4O24 | 13.994 | 34 | −77348.25862 | 6.5752 7.1194 | 0.011 | 0.0018 |
| Our DFT code | r2scan+rvv10 (spin) | 500 | Co2Sn8N4S4O24 | 14.134 | 34 | −77348.24398 | 6.4338 6.9749 | −0.406 | 0.0016 |
| Our DFT code | r2scan+rvv10 (spin) | 500 | Co2Sn8N4S4O24 | 14.134 | 34 | −77348.22402 | 6.4177 6.9420 | −0.742 | 0.0009 |
| Our DFT code | r2scan+rvv10 (spin) | 500 | Co2Sn8N4S4O24 | 14.134 | 34 | −77348.25512 | 6.4494 6.9791 | −0.131 | 0.0009 |
| Our DFT code | r2scan+rvv10 (spin) | 500 | Co2Sn8N4S4O24 | 13.994 | 34 | −77348.24924 | 6.5784 7.1182 | 0.008 | 0.0016 |
| Our DFT code | r2scan+rvv10 (spin) | 500 | Co2Sn8N4S4O24 | 13.994 | 34 | −77348.25799 | 6.5761 7.1197 | 0.014 | 0.0013 |
| Our DFT code | r2scan+rvv10 (spin) | 500 | Co2Sn8N4S4O24 | 14.005 | 34 | −77348.25866 | 6.5655 7.1088 | −0.001 | 0.0018 |
| Our DFT code | r2scan+rvv10 (spin) | 500 | Co2Sn8N4S4O24 | 14.037 | 34 | −77348.23571 | 6.5429 7.0997 | 0.044 | 0.0834 |
| Our DFT code | r2scan+rvv10 (spin) | 500 | Co2Sn8N4S4O24 | 14.037 | 34 | −77348.23935 | 6.5450 7.1087 | 0.065 | 0.0024 |
| Our DFT code | r2scan+rvv10 (spin) | 500 | Co2Sn8N4S4O24 | 14.069 | 34 | −77348.23957 | 6.5147 7.0751 | 0.002 | 0.0013 |
| Our DFT code | r2scan+rvv10 (spin) | 500 | Co2Sn8N4S4O24 | 14.015 | 34 | −77348.25224 | 6.5528 7.1000 | 0.013 | 0.0016 |
| Our DFT code | r2scan+rvv10 (spin) | 500 | Co2Sn8N4S4O24 | 14.025 | 34 | −77348.25226 | 6.5434 7.0897 | 0.000 | 0.0025 |
| Our DFT code | r2scan+rvv10 (spin) | 500 | Co2Sn8N4S4O24 | 14.046 | 34 | −77348.24177 | 6.5205 7.0715 | 0.014 | 0.0007 |
| Our DFT code | r2scan+rvv10 (spin) | 500 | Co2Sn8N4S4O24 | 14.057 | 34 | −77348.24179 | 6.5109 7.0609 | −0.000 | 0.0014 |
| Our DFT code | r2scan+rvv10 (spin) | 500 | Co2Sn8N4S4O24 | 14.088 | 34 | −77348.23579 | 6.4967 7.0469 | −0.007 | 0.0869 |
| Our DFT code | r2scan+rvv10 (spin) | 500 | Co2Sn8N4S4O24 | 14.088 | 34 | −77348.23951 | 6.4986 7.0570 | −0.000 | 0.0020 |
| Our DFT code | r2scan+rvv10 (spin) | 500 | Co2Sn8N4S4O24 | 14.071 | 34 | −77348.23959 | 6.5123 7.0722 | −0.001 | 0.0020 |
| Our DFT code | r2scan+rvv10 (spin) | 500 | Co2Sn8N4S4O24 | 14.041 | 34 | −77348.24751 | 6.5271 7.0751 | −0.002 | 0.0019 |
| Our DFT code | r2scan+rvv10 (spin) | 500 | Co2Sn8N4S4O24 | 14.072 | 34 | −77348.23526 | 6.4977 7.0478 | −0.005 | 0.0971 |
| Our DFT code | r2scan+rvv10 (spin) | 500 | Co2Sn8N4S4O24 | 14.072 | 34 | −77348.24002 | 6.5193 7.0692 |  | 0.3379 |
| Our DFT code | r2scan+rvv10 (spin) | 500 | Co2Sn8N4S4O24 | 14.072 | 34 | −77348.24131 | 6.5157 7.0735 | 0.009 | 0.0020 |
| Our DFT code | r2scan+rvv10 (spin) | 500 | Co2Sn8N4S4O24 | 14.062 | 34 | −77348.24138 | 6.5234 7.0821 | −0.003 | 0.0022 |

Further known sources of error: the choice of spin order or orbital filling.
